# Phonons of F3-1 in DFT: Np5Ge4F28

Calculated with VASP (r²SCAN+rVV10) and phonopy.

## The displacements

| Run | Atom | Displacement (Å) | Energy above the undisplaced cell (meV) | Restoring force over displacement (eV/Å²) | Electronic steps |
| --- | --- | --- | --- | --- | --- |
| 1 | F 1 | −0.0017 −0.0004 0.0199 | 2.57 | 13.931 | 60 |
| 2 | F 1 | 0.0200 −0.0010 0.0004 | 0.21 | 2.867 | 91 |
| 3 | F 1 | −0.0037 0.0196 0.0004 | 0.28 | 3.747 | 95 |
| 4 | F 2 | −0.0017 −0.0004 0.0199 | 1.99 | 9.161 | 82 |
| 5 | F 2 | 0.0200 −0.0010 0.0004 | 1.90 | 5.536 | 83 |
| 6 | F 2 | −0.0037 0.0196 0.0004 | 0.28 | 1.786 | 61 |
| 7 | F 3 | −0.0017 −0.0004 0.0199 | 0.31 | 2.356 | 83 |
| 8 | F 3 | 0.0200 −0.0010 0.0004 | 0.46 | 3.013 | 69 |
| 9 | F 3 | −0.0037 0.0196 0.0004 | 2.38 | 12.520 | 99 |
| 10 | F 4 | −0.0017 −0.0004 0.0199 | 0.94 | 5.720 | 65 |
| 11 | F 4 | 0.0200 −0.0010 0.0004 | 0.83 | 5.947 | 65 |
| 12 | F 4 | −0.0037 0.0196 0.0004 | 1.76 | 7.855 | 76 |
| 13 | F 5 | −0.0017 −0.0004 0.0199 | 3.00 | 9.111 | 79 |
| 15 | F 5 | −0.0037 0.0196 0.0004 | −0.01 | 3.948 | 66 |
| 16 | F 6 | −0.0017 −0.0004 0.0199 | −0.41 | 3.018 | 99 |
| 17 | F 6 | 0.0200 −0.0010 0.0004 | 0.95 | 7.601 | 75 |
| 18 | F 6 | −0.0037 0.0196 0.0004 | 0.52 | 5.431 | 64 |
| 19 | F 7 | −0.0017 −0.0004 0.0199 | 2.08 | 11.157 | 61 |
| 20 | F 7 | 0.0200 −0.0010 0.0004 | 1.19 | 2.326 | 73 |
| 21 | F 7 | −0.0037 0.0196 0.0004 | −1.33 | 2.756 | 94 |
| 22 | F 8 | −0.0017 −0.0004 0.0199 | 1.91 | 10.465 | 79 |
| 23 | F 8 | 0.0200 −0.0010 0.0004 | 0.60 | 1.586 | 59 |
| 24 | F 8 | −0.0037 0.0196 0.0004 | 1.61 | 2.994 | 79 |
| 25 | F 9 | −0.0017 −0.0004 0.0199 | 2.41 | 5.113 | 65 |
| 26 | F 9 | 0.0200 −0.0010 0.0004 | −0.19 | 2.887 | 73 |
| 27 | F 9 | −0.0037 0.0196 0.0004 | 2.34 | 10.277 | 73 |
| 28 | F 10 | −0.0017 −0.0004 0.0199 | 0.11 | 5.129 | 87 |
| 29 | F 10 | 0.0200 −0.0010 0.0004 | −0.28 | 3.196 | 80 |
| 30 | F 10 | −0.0037 0.0196 0.0004 | 1.97 | 8.930 | 57 |
| 31 | F 11 | −0.0017 −0.0004 0.0199 | 1.00 | 3.947 | 86 |
| 32 | F 11 | 0.0200 −0.0010 0.0004 | 4.11 | 14.004 | 73 |
| 33 | F 11 | −0.0037 0.0196 0.0004 | −0.12 | 3.229 | 75 |
| 34 | F 12 | −0.0017 −0.0004 0.0199 | 1.30 | 5.086 | 74 |
| 35 | F 12 | 0.0200 −0.0010 0.0004 | 0.43 | 4.264 | 64 |
| 36 | F 12 | −0.0037 0.0196 0.0004 | 1.16 | 4.811 | 78 |
| 37 | F 13 | −0.0017 −0.0004 0.0199 | 4.36 | 1.035 | 61 |
| 38 | F 13 | 0.0200 −0.0010 0.0004 | 1.32 | 9.423 | 98 |
| 39 | F 13 | −0.0037 0.0196 0.0004 | 2.11 | 9.210 | 92 |
| 40 | F 14 | −0.0017 −0.0004 0.0199 | 1.25 | 2.723 | 84 |
| 41 | F 14 | 0.0200 −0.0010 0.0004 | 1.46 | 7.062 | 73 |
| 42 | F 14 | −0.0037 0.0196 0.0004 | 1.78 | 5.863 | 76 |
| 43 | F 15 | −0.0017 −0.0004 0.0199 | 1.01 | 5.095 | 99 |
| 44 | F 15 | 0.0200 −0.0010 0.0004 | 1.36 | 7.228 | 88 |
| 45 | F 15 | −0.0037 0.0196 0.0004 | 1.76 | 5.237 | 74 |
| 46 | F 16 | −0.0017 −0.0004 0.0199 | 0.55 | 3.560 | 74 |
| 47 | F 16 | 0.0200 −0.0010 0.0004 | 1.93 | 12.155 | 58 |
| 48 | F 16 | −0.0037 0.0196 0.0004 | 0.32 | 2.036 | 75 |
| 49 | F 17 | −0.0017 −0.0004 0.0199 | 2.71 | 9.026 | 96 |
| 50 | F 17 | 0.0200 −0.0010 0.0004 | 0.61 | 8.404 | 69 |
| 51 | F 17 | −0.0037 0.0196 0.0004 | 1.03 | 3.488 | 73 |
| 52 | F 18 | −0.0017 −0.0004 0.0199 | −0.46 | 1.487 | 70 |
| 53 | F 18 | 0.0200 −0.0010 0.0004 | 0.83 | 11.590 | 84 |
| 54 | F 18 | −0.0037 0.0196 0.0004 | 0.92 | 2.672 | 84 |
| 55 | F 19 | −0.0017 −0.0004 0.0199 | 1.18 | 2.943 | 80 |
| 56 | F 19 | 0.0200 −0.0010 0.0004 | 0.25 | 5.240 | 63 |
| 57 | F 19 | −0.0037 0.0196 0.0004 | 2.31 | 11.426 | 68 |
| 58 | F 20 | −0.0017 −0.0004 0.0199 | 0.32 | 2.376 | 72 |
| 59 | F 20 | 0.0200 −0.0010 0.0004 | −0.04 | 3.344 | 78 |
| 60 | F 20 | −0.0037 0.0196 0.0004 | 2.04 | 12.836 | 66 |
| 61 | F 21 | −0.0017 −0.0004 0.0199 | −0.80 | 4.997 | 96 |
| 62 | F 21 | 0.0200 −0.0010 0.0004 | 1.85 | 11.264 | 84 |
| 63 | F 21 | −0.0037 0.0196 0.0004 | 0.43 | 3.662 | 94 |
| 64 | F 22 | −0.0017 −0.0004 0.0199 | 0.00 | 4.459 | 81 |
| 65 | F 22 | 0.0200 −0.0010 0.0004 | 1.25 | 8.653 | 78 |
| 66 | F 22 | −0.0037 0.0196 0.0004 | 2.31 | 10.579 | 76 |
| 67 | F 23 | −0.0017 −0.0004 0.0199 | 1.01 | 7.712 | 90 |
| 68 | F 23 | 0.0200 −0.0010 0.0004 | 0.47 | 2.228 | 63 |
| 69 | F 23 | −0.0037 0.0196 0.0004 | 0.72 | 4.058 | 65 |
| 70 | F 24 | −0.0017 −0.0004 0.0199 | 3.40 | 18.737 | 83 |
| 71 | F 24 | 0.0200 −0.0010 0.0004 | −0.01 | 1.341 | 69 |
| 72 | F 24 | −0.0037 0.0196 0.0004 | −0.74 | 1.201 | 75 |
| 73 | F 25 | −0.0017 −0.0004 0.0199 | 1.06 | 4.990 | 72 |
| 74 | F 25 | 0.0200 −0.0010 0.0004 | 0.45 | 3.002 | 75 |
| 75 | F 25 | −0.0037 0.0196 0.0004 | 0.85 | 8.528 | 70 |
| 76 | F 26 | −0.0017 −0.0004 0.0199 | 0.77 | 5.044 | 74 |
| 77 | F 26 | 0.0200 −0.0010 0.0004 | 3.12 | 11.969 | 64 |
| 78 | F 26 | −0.0037 0.0196 0.0004 | 1.51 | 6.887 | 89 |
| 79 | F 27 | −0.0017 −0.0004 0.0199 | 0.39 | 12.626 | 93 |
| 80 | F 27 | 0.0200 −0.0010 0.0004 | 1.19 | 4.342 | 58 |
| 81 | F 27 | −0.0037 0.0196 0.0004 | −0.64 | 4.554 | 90 |
| 82 | F 28 | −0.0017 −0.0004 0.0199 | 1.03 | 7.492 | 60 |
| 83 | F 28 | 0.0200 −0.0010 0.0004 | 1.76 | 8.945 | 90 |
| 84 | F 28 | −0.0037 0.0196 0.0004 | 10.40 | 4.249 | 55 |
| 85 | Ge 29 | −0.0017 −0.0004 0.0199 | 2.30 | 14.652 | 71 |
| 86 | Ge 29 | 0.0200 −0.0010 0.0004 | 2.28 | 10.219 | 84 |
| 87 | Ge 29 | −0.0037 0.0196 0.0004 | 2.44 | 18.014 | 91 |
| 88 | Ge 30 | −0.0017 −0.0004 0.0199 | 3.78 | 17.423 | 88 |
| 89 | Ge 30 | 0.0200 −0.0010 0.0004 | 3.53 | 12.242 | 91 |
| 90 | Ge 30 | −0.0037 0.0196 0.0004 | 2.92 | 9.093 | 75 |
| 91 | Ge 31 | −0.0017 −0.0004 0.0199 | 2.06 | 7.432 | 83 |
| 92 | Ge 31 | 0.0200 −0.0010 0.0004 | 1.18 | 12.447 | 60 |
| 93 | Ge 31 | −0.0037 0.0196 0.0004 | 2.85 | 13.040 | 88 |
| 94 | Ge 32 | −0.0017 −0.0004 0.0199 | 2.39 | 7.523 | 64 |
| 95 | Ge 32 | 0.0200 −0.0010 0.0004 | 1.82 | 13.695 | 89 |
| 96 | Ge 32 | −0.0037 0.0196 0.0004 | 2.61 | 12.089 | 57 |
| 97 | Np 33 | −0.0017 −0.0004 0.0199 | 3.36 | 24.814 | 83 |
| 98 | Np 33 | 0.0200 −0.0010 0.0004 | 4.80 | 24.388 | 76 |
| 99 | Np 33 | −0.0037 0.0196 0.0004 | 3.34 | 18.372 | 68 |
| 100 | Np 34 | −0.0017 −0.0004 0.0199 | 4.67 | 21.050 | 66 |
| 101 | Np 34 | 0.0200 −0.0010 0.0004 | 3.17 | 17.569 | 91 |
| 102 | Np 34 | −0.0037 0.0196 0.0004 | 5.39 | 25.185 | 82 |
| 103 | Np 35 | −0.0017 −0.0004 0.0199 | 3.30 | 23.330 | 63 |
| 104 | Np 35 | 0.0200 −0.0010 0.0004 | 4.55 | 22.758 | 65 |
| 105 | Np 35 | −0.0037 0.0196 0.0004 | 5.23 | 21.405 | 68 |
| 106 | Np 36 | −0.0017 −0.0004 0.0199 | 4.16 | 29.981 | 74 |
| 107 | Np 36 | 0.0200 −0.0010 0.0004 | 5.90 | 20.204 | 80 |
| 108 | Np 36 | −0.0037 0.0196 0.0004 | 1.62 | 21.114 | 84 |
| 109 | Np 37 | −0.0017 −0.0004 0.0199 | 5.82 | 27.994 | 98 |
| 110 | Np 37 | 0.0200 −0.0010 0.0004 | 4.62 | 21.194 | 76 |
| 111 | Np 37 | −0.0037 0.0196 0.0004 | 2.65 | 21.114 | 64 |
| 112 | F 1 | 0.0017 0.0004 −0.0199 | 2.38 | 12.763 | 95 |
| 113 | F 1 | −0.0200 0.0010 −0.0004 | −0.06 | 2.807 | 90 |
| 114 | F 1 | 0.0037 −0.0196 −0.0004 | 0.44 | 3.942 | 79 |
| 115 | F 2 | 0.0017 0.0004 −0.0199 | 1.31 | 8.482 | 68 |
| 116 | F 2 | −0.0200 0.0010 −0.0004 | −0.20 | 5.653 | 87 |
| 117 | F 2 | 0.0037 −0.0196 −0.0004 | 0.39 | 1.747 | 96 |
| 118 | F 3 | 0.0017 0.0004 −0.0199 | 0.12 | 2.472 | 64 |
| 119 | F 3 | −0.0200 0.0010 −0.0004 | 0.92 | 3.017 | 73 |
| 120 | F 3 | 0.0037 −0.0196 −0.0004 | 1.50 | 12.049 | 64 |
| 121 | F 4 | 0.0017 0.0004 −0.0199 | 0.87 | 5.899 | 74 |
| 122 | F 4 | −0.0200 0.0010 −0.0004 | 0.87 | 5.851 | 57 |
| 123 | F 4 | 0.0037 −0.0196 −0.0004 | 12.93 | 8.456 | 56 |
| 124 | F 5 | 0.0017 0.0004 −0.0199 | 1.31 | 8.975 | 83 |
| 125 | F 5 | −0.0200 0.0010 −0.0004 | 1.74 | 3.421 | 83 |
| 126 | F 5 | 0.0037 −0.0196 −0.0004 | 1.22 | 3.912 | 84 |
| 127 | F 6 | 0.0017 0.0004 −0.0199 | 0.41 | 3.017 | 95 |
| 128 | F 6 | −0.0200 0.0010 −0.0004 | 1.24 | 7.284 | 69 |
| 129 | F 6 | 0.0037 −0.0196 −0.0004 | 1.13 | 5.684 | 87 |
| 130 | F 7 | 0.0017 0.0004 −0.0199 | 1.51 | 12.350 | 98 |
| 131 | F 7 | −0.0200 0.0010 −0.0004 | −0.08 | 2.258 | 83 |
| 132 | F 7 | 0.0037 −0.0196 −0.0004 | 1.17 | 2.691 | 84 |
| 133 | F 8 | 0.0017 0.0004 −0.0199 | 2.06 | 9.504 | 83 |
| 134 | F 8 | −0.0200 0.0010 −0.0004 | 0.12 | 1.674 | 84 |
| 135 | F 8 | 0.0037 −0.0196 −0.0004 | −0.30 | 2.869 | 91 |
| 136 | F 9 | 0.0017 0.0004 −0.0199 | −0.80 | 4.993 | 90 |
| 137 | F 9 | −0.0200 0.0010 −0.0004 | 1.68 | 3.180 | 89 |
| 138 | F 9 | 0.0037 −0.0196 −0.0004 | 0.64 | 11.250 | 94 |
| 139 | F 10 | 0.0017 0.0004 −0.0199 | 0.77 | 4.981 | 57 |
| 140 | F 10 | −0.0200 0.0010 −0.0004 | 2.57 | 3.701 | 70 |
| 141 | F 10 | 0.0037 −0.0196 −0.0004 | 1.66 | 9.115 | 79 |
| 142 | F 11 | 0.0017 0.0004 −0.0199 | 1.00 | 3.593 | 65 |
| 143 | F 11 | −0.0200 0.0010 −0.0004 | 1.10 | 12.816 | 83 |
| 144 | F 11 | 0.0037 −0.0196 −0.0004 | 0.78 | 3.330 | 84 |
| 145 | F 12 | 0.0017 0.0004 −0.0199 | 1.37 | 4.848 | 75 |
| 146 | F 12 | −0.0200 0.0010 −0.0004 | 0.99 | 4.276 | 83 |
| 147 | F 12 | 0.0037 −0.0196 −0.0004 | 0.75 | 4.755 | 84 |
| 148 | F 13 | 0.0017 0.0004 −0.0199 | −0.04 | 1.687 | 68 |
| 149 | F 13 | −0.0200 0.0010 −0.0004 | 1.64 | 9.172 | 80 |
| 150 | F 13 | 0.0037 −0.0196 −0.0004 | 0.82 | 9.194 | 64 |
| 151 | F 14 | 0.0017 0.0004 −0.0199 | 0.05 | 2.603 | 95 |
| 152 | F 14 | −0.0200 0.0010 −0.0004 | 2.12 | 7.415 | 85 |
| 153 | F 14 | 0.0037 −0.0196 −0.0004 | 0.67 | 6.054 | 86 |
| 154 | F 15 | 0.0017 0.0004 −0.0199 | 1.64 | 5.450 | 75 |
| 155 | F 15 | −0.0200 0.0010 −0.0004 | 1.20 | 7.478 | 76 |
| 156 | F 15 | 0.0037 −0.0196 −0.0004 | 0.79 | 5.067 | 80 |
| 157 | F 16 | 0.0017 0.0004 −0.0199 | 0.37 | 3.395 | 61 |
| 158 | F 16 | −0.0200 0.0010 −0.0004 | 2.82 | 12.462 | 90 |
| 159 | F 16 | 0.0037 −0.0196 −0.0004 | 0.60 | 2.185 | 84 |
| 160 | F 17 | 0.0017 0.0004 −0.0199 | 1.11 | 8.877 | 60 |
| 161 | F 17 | −0.0200 0.0010 −0.0004 | 1.95 | 8.405 | 88 |
| 162 | F 17 | 0.0037 −0.0196 −0.0004 | −0.78 | 3.314 | 79 |
| 163 | F 18 | 0.0017 0.0004 −0.0199 | 0.45 | 1.606 | 67 |
| 164 | F 18 | −0.0200 0.0010 −0.0004 | 3.11 | 12.298 | 78 |
| 165 | F 18 | 0.0037 −0.0196 −0.0004 | 0.59 | 2.699 | 81 |
| 166 | F 19 | 0.0017 0.0004 −0.0199 | 0.26 | 2.795 | 84 |
| 167 | F 19 | −0.0200 0.0010 −0.0004 | 1.10 | 5.237 | 61 |
| 168 | F 19 | 0.0037 −0.0196 −0.0004 | 1.82 | 11.507 | 89 |
| 169 | F 20 | 0.0017 0.0004 −0.0199 | 0.28 | 2.204 | 93 |
| 170 | F 20 | −0.0200 0.0010 −0.0004 | 1.26 | 3.353 | 61 |
| 171 | F 20 | 0.0037 −0.0196 −0.0004 | 2.96 | 12.036 | 81 |
| 172 | F 21 | 0.0017 0.0004 −0.0199 | 1.44 | 5.038 | 79 |
| 173 | F 21 | −0.0200 0.0010 −0.0004 | 2.85 | 11.002 | 73 |
| 174 | F 21 | 0.0037 −0.0196 −0.0004 | 0.69 | 3.695 | 85 |
| 175 | F 22 | 0.0017 0.0004 −0.0199 | 0.68 | 4.260 | 63 |
| 176 | F 22 | −0.0200 0.0010 −0.0004 | 2.49 | 8.715 | 84 |
| 177 | F 22 | 0.0037 −0.0196 −0.0004 | 2.19 | 9.741 | 76 |
| 178 | F 23 | 0.0017 0.0004 −0.0199 | 1.51 | 8.192 | 86 |
| 179 | F 23 | −0.0200 0.0010 −0.0004 | −0.24 | 2.199 | 59 |
| 180 | F 23 | 0.0037 −0.0196 −0.0004 | 1.09 | 3.887 | 78 |
| 181 | F 24 | 0.0017 0.0004 −0.0199 | 4.35 | 16.996 | 88 |
| 182 | F 24 | −0.0200 0.0010 −0.0004 | 0.45 | 1.382 | 90 |
| 183 | F 24 | 0.0037 −0.0196 −0.0004 | −0.25 | 0.943 | 69 |
| 184 | F 25 | 0.0017 0.0004 −0.0199 | 0.30 | 4.633 | 99 |
| 185 | F 25 | −0.0200 0.0010 −0.0004 | 1.07 | 3.066 | 57 |
| 186 | F 25 | 0.0037 −0.0196 −0.0004 | 1.58 | 8.291 | 90 |
| 187 | F 26 | 0.0017 0.0004 −0.0199 | 1.56 | 5.004 | 86 |
| 188 | F 26 | −0.0200 0.0010 −0.0004 | 0.57 | 11.522 | 89 |
| 189 | F 26 | 0.0037 −0.0196 −0.0004 | 1.54 | 6.789 | 74 |
| 190 | F 27 | 0.0017 0.0004 −0.0199 | 2.46 | 12.769 | 84 |
| 191 | F 27 | −0.0200 0.0010 −0.0004 | −0.03 | 4.295 | 69 |
| 192 | F 27 | 0.0037 −0.0196 −0.0004 | 1.46 | 4.595 | 81 |
| 193 | F 28 | 0.0017 0.0004 −0.0199 | 0.89 | 7.326 | 94 |
| 194 | F 28 | −0.0200 0.0010 −0.0004 | 0.83 | 9.441 | 99 |
| 195 | F 28 | 0.0037 −0.0196 −0.0004 | 1.17 | 4.055 | 77 |
| 196 | Ge 29 | 0.0017 0.0004 −0.0199 | 2.94 | 15.898 | 86 |
| 197 | Ge 29 | −0.0200 0.0010 −0.0004 | 1.36 | 10.195 | 68 |
| 198 | Ge 29 | 0.0037 −0.0196 −0.0004 | 4.46 | 20.138 | 74 |
| 199 | Ge 30 | 0.0017 0.0004 −0.0199 | 3.37 | 18.108 | 73 |
| 200 | Ge 30 | −0.0200 0.0010 −0.0004 | 2.22 | 11.194 | 66 |
| 201 | Ge 30 | 0.0037 −0.0196 −0.0004 | 0.56 | 10.254 | 62 |
| 202 | Ge 31 | 0.0017 0.0004 −0.0199 | 0.56 | 8.717 | 71 |
| 203 | Ge 31 | −0.0200 0.0010 −0.0004 | 3.71 | 13.530 | 80 |
| 204 | Ge 31 | 0.0037 −0.0196 −0.0004 | 9.28 | 11.904 | 94 |
| 205 | Ge 32 | 0.0017 0.0004 −0.0199 | 0.04 | 7.195 | 86 |
| 206 | Ge 32 | −0.0200 0.0010 −0.0004 | 3.65 | 14.773 | 68 |
| 207 | Ge 32 | 0.0037 −0.0196 −0.0004 | 1.92 | 10.928 | 81 |
| 208 | Np 33 | 0.0017 0.0004 −0.0199 | 5.27 | 25.623 | 86 |
| 209 | Np 33 | −0.0200 0.0010 −0.0004 | 4.61 | 24.238 | 74 |
| 210 | Np 33 | 0.0037 −0.0196 −0.0004 | 2.96 | 18.399 | 61 |
| 211 | Np 34 | 0.0017 0.0004 −0.0199 | 3.47 | 21.293 | 75 |
| 212 | Np 34 | −0.0200 0.0010 −0.0004 | 2.65 | 17.334 | 64 |
| 213 | Np 34 | 0.0037 −0.0196 −0.0004 | 4.74 | 25.759 | 81 |
| 214 | Np 35 | 0.0017 0.0004 −0.0199 | 5.39 | 23.527 | 64 |
| 215 | Np 35 | −0.0200 0.0010 −0.0004 | 4.03 | 22.688 | 69 |
| 216 | Np 35 | 0.0037 −0.0196 −0.0004 | 3.97 | 21.431 | 88 |
| 217 | Np 36 | 0.0017 0.0004 −0.0199 | 7.29 | 29.859 | 89 |
| 218 | Np 36 | −0.0200 0.0010 −0.0004 | 1.83 | 20.087 | 74 |
| 220 | Np 37 | 0.0017 0.0004 −0.0199 | 5.06 | 28.929 | 90 |
| 221 | Np 37 | −0.0200 0.0010 −0.0004 | 3.27 | 21.021 | 84 |
| 222 | Np 37 | 0.0037 −0.0196 −0.0004 | 5.50 | 21.339 | 73 |

## The run that the report quotes

```
DAV:  68    -0.672029833614E+03    0.14126E-04   -0.55171E-06  5168   0.954E-03    0.145E-02
DAV:  69    -0.672029839633E+03   -0.60187E-05   -0.93989E-07  4328   0.440E-03    0.144E-02
DAV:  70    -0.672029822886E+03    0.16747E-04   -0.62063E-06  5328   0.931E-03    0.146E-02
DAV:  71    -0.672029790878E+03    0.32008E-04   -0.23608E-05  6224   0.188E-02    0.145E-02
DAV:  72    -0.672029747701E+03    0.43177E-04   -0.75503E-05  8488   0.300E-02    0.128E-02
DAV:  73    -0.672029723737E+03    0.23964E-04   -0.24779E-05  7824   0.183E-02    0.127E-02
DAV:  74    -0.672029724814E+03   -0.10770E-05   -0.10082E-05  5536   0.740E-03
   1 F= -.67202972E+03 E0= -.67202972E+03  d E =-.144033E-32  mag=    15.0000
```

```
  FREE ENERGIE OF THE ION-ELECTRON SYSTEM (eV)
  ---------------------------------------------------
  free  energy   TOTEN  =      -672.02972481 eV

  energy  without entropy=     -672.02972481  energy(sigma->0) =     -672.02972481
 POSITION                                       TOTAL-FORCE (eV/Angst)
 -----------------------------------------------------------------------------------
      5.71556      0.92790      2.70832        -0.005392     -0.015986     -0.017475
      2.60784      7.42058      7.41427        -0.012174     -0.011804     -0.004478
      5.23221      1.62506      0.22892         0.004083     -0.019440     -0.004209
      4.31827      6.48741      2.89356        -0.009750      0.002625     -0.013682
      0.88501      0.16124      8.22231        -0.002214      0.006570     -0.003208
      3.93887     -0.00268      4.40518         0.016969      0.031911     -0.006128
      0.54250      3.41630      1.86433        -0.084209     -0.050820      0.201865
      0.89149      4.72234      6.30091        -0.066363     -0.072483      0.176929
      0.23829      6.16788      0.65423         0.045739     -0.040251     -0.062750
     -0.29367      2.34402      6.87824         0.085522      0.032369      0.056219
     -0.16546      2.10943      4.22622        -0.064443      0.002326     -0.003121
      0.92697      6.37591      3.65381        -0.001098     -0.012870     -0.017745
      2.09828      2.65584      8.33245        -0.006731     -0.042357      0.003905
      2.86232      5.21765      0.64669         0.011795     -0.008841      0.044977
      1.91382      1.60975      5.47355        -0.009603     -0.011035     -0.010157
      2.13718      7.91833      1.72526         0.012908      0.002370      0.002962
      6.67274     -0.03553      7.59987         0.015862     -0.009715     -0.017672
      6.33097      3.59859      8.37120         0.028537     -0.004944      0.027574
      5.28144      5.99090      0.41982         0.024837     -0.008875      0.000328
      6.25187      6.31554      6.55563         0.028127      0.026036      0.008654
      7.89127     -0.30341      1.79405         0.016359      0.008159      0.023221
      6.45177     -0.18614      5.01201         0.038546      0.006400      0.012638
      4.83027      3.89494      2.47212        -0.024510     -0.014358     -0.013076
      3.99466      3.77819      6.44381         0.010474     -0.000474      0.026432
      2.00721      1.38970      2.79377         0.041008      0.016148     -0.014504
      0.47601      7.34135      6.09485        -0.061461      0.039277      0.025730
     -1.13839      7.97423      4.12194        -0.016992      0.019141      0.029899
      6.82867      5.54995      2.69989         0.010239      0.011123      0.000195
      5.37779      1.25123      4.51050        -0.022021      0.017448      0.009002
      5.37460      5.25425      3.83895        -0.006735     -0.054944     -0.001422
      1.50261      2.85297      4.00530         0.069074      0.023417      0.060763
      2.00956      6.56151      5.35525         0.026458     -0.059876     -0.022516
      4.27607      7.94883      0.96794         0.005018     -0.018299      0.017258
      0.15435      0.21405      6.04065        -0.024158      0.016368     -0.014474
     -0.03489      7.78179      2.14344        -0.023752      0.006124      0.071115
      0.29174      4.00232      8.24311        -0.002989      0.134358     -0.527955
      4.13823      3.66084      8.48788        -0.046960      0.055201     -0.045092
 -----------------------------------------------------------------------------------
    total drift:                               -0.012616     -0.006977     -0.000956
```

## Frequencies at the wave vectors that the supercell holds, in THz

Further known sources of error: the phonons' missing dipole–dipole term.
